# More states and competing phases in DFT: SmMgScInF11

DFT here is VASP in r²SCAN+rVV10.

ScF3, as DFT relaxed it:
Pm-3m; a 4.020, b 4.020, c 4.020, α 90.0, β 90.0, γ 90.0
Sc 1a 0.000 0.000 0.000
F 3d 0.500 0.000 0.000
Sc has 6 F at 2.01 Å.

The relaxation of ScF3 on the coarser k-mesh, printed by the script:
step  energy/eV  volume/Å³  force/(eV/Å)  pressure/GPa  cycles
   1   -39.0897     65.407             0        -0.666       8
   2  -39.09026      64.97             0         0.003      13

VASP's OSZICAR for ScF3, on the final 6×6×6 k-mesh:
       N       E                     dE             d eps       ncg     rms          rms(c)
DAV:   1    -0.391117558429E+02   -0.39112E+02   -0.61079E-01  1632   0.141E+01    0.864E-01
DAV:   2    -0.390919111793E+02    0.19845E-01   -0.29354E-02  2064   0.333E+00    0.335E-01
DAV:   3    -0.390914328415E+02    0.47834E-03   -0.44104E-03  1808   0.729E-01    0.169E-01
DAV:   4    -0.390912915753E+02    0.14127E-03   -0.81112E-04  2288   0.373E-01    0.416E-02
DAV:   5    -0.390912138432E+02    0.77732E-04   -0.10430E-04  2256   0.118E-01    0.235E-02
DAV:   6    -0.390912141220E+02   -0.27888E-06   -0.15145E-05  2304   0.779E-02    0.347E-03
DAV:   7    -0.390912017815E+02    0.12341E-04   -0.58770E-07  1248   0.807E-03    0.146E-03
DAV:   8    -0.390911996661E+02    0.21154E-05   -0.19181E-07  1312   0.615E-03    0.175E-04
DAV:   9    -0.390911992867E+02    0.37937E-06   -0.67053E-08  1008   0.404E-03
   1 F= -.39091199E+02 E0= -.39091199E+02  d E =-.122971E-53

In, as DFT relaxed it:
I4/mmm; a 3.113, b 3.113, c 5.361, α 90.0, β 90.0, γ 90.0
In 2a 0.000 0.000 0.000
In has 12 neighbours at 3.11–3.47 Å.

The relaxation of In on the coarser k-mesh, printed by the script:
step  energy/eV  volume/Å³  force/(eV/Å)  pressure/GPa  cycles
   1  -22.22496      26.02             0        -0.318      10
   2  -22.22455     25.503             0         0.535      11
   3  -22.22612     25.785             0           0.1      11
   4  -22.22021     24.395             0         3.166      10
   5  -22.22924     25.647             0         0.399      11
   6  -22.22612     24.998             0         1.829      10
   7  -22.23852     25.611             0         0.468      10
   8  -22.22078     25.311             0         1.218      10
   9  -22.24243     25.638             0         0.586      11
  10  -22.24338      25.72             0         0.298       9
  11  -22.24351     25.773             0         0.251      12
  12  -22.24361     25.979             0          -0.1      13

VASP's OSZICAR for In, on the final 12×12×12 k-mesh:
       N       E                     dE             d eps       ncg     rms          rms(c)
DAV:   1    -0.222369342693E+02   -0.22237E+02   -0.30429E-01 10384   0.163E+01    0.994E-01
DAV:   2    -0.222348516118E+02    0.20827E-02   -0.31710E-02 12308   0.683E+00    0.892E-01
DAV:   3    -0.222355330435E+02   -0.68143E-03   -0.19427E-03  9732   0.251E+00    0.399E-01
DAV:   4    -0.222358083991E+02   -0.27536E-03   -0.22930E-04  9284   0.226E-01    0.942E-02
DAV:   5    -0.222358349605E+02   -0.26561E-04   -0.63226E-05 10904   0.114E-01    0.146E-02
DAV:   6    -0.222358357154E+02   -0.75492E-06   -0.28823E-06  9592   0.320E-02    0.775E-03
DAV:   7    -0.222358359981E+02   -0.28271E-06   -0.15191E-07  6704   0.112E-02
   1 F= -.22235836E+02 E0= -.22234594E+02  d E =-.248425E-02

ScInF6, as DFT relaxed it:
R-3; a 5.191, b 5.191, c 14.434, α 90.0, β 90.0, γ 120.0
Sc 3a 0.000 0.000 0.000
In 3b 0.333 0.667 0.167
F 18f 0.029 0.701 0.082
Sc has 6 F at 2.02 Å; In has 6 F at 2.07 Å.

The relaxation of ScInF6 on the coarser k-mesh, printed by the script:
step  energy/eV  volume/Å³  force/(eV/Å)  pressure/GPa  cycles
   1  -80.99862    127.785        0.0654        -1.643       8
   2  -81.01761    125.243        0.0657        -1.517      11
   3  -81.05277    118.781        0.0771         -1.83      11
   4  -81.07395     112.53         0.049         -0.85      11
   5  -81.07419    111.941        0.0491         0.608      11
   6  -81.07624    111.383        0.0019         0.065      10
   7  -81.07606    112.255        0.0063        -0.133      12

VASP's OSZICAR for ScInF6, on the final 6×6×5 k-mesh:
       N       E                     dE             d eps       ncg     rms          rms(c)
DAV:   1    -0.812418365565E+02   -0.81242E+02   -0.18924E+00 13256   0.165E+01    0.317E+00
DAV:   2    -0.810711017549E+02    0.17073E+00   -0.49536E-01 13328   0.146E+01    0.103E+00
DAV:   3    -0.810756366231E+02   -0.45349E-02   -0.67095E-02 14166   0.287E+00    0.143E+00
DAV:   4    -0.810766239284E+02   -0.98731E-03   -0.54444E-03 14004   0.175E+00    0.194E+00
DAV:   5    -0.810763560627E+02    0.26787E-03   -0.40133E-03 12912   0.273E+00    0.319E-01
DAV:   6    -0.810760200227E+02    0.33604E-03   -0.17164E-03 14522   0.815E-01    0.684E-02
DAV:   7    -0.810760254650E+02   -0.54423E-05   -0.11575E-04 13040   0.103E-01    0.383E-02
DAV:   8    -0.810760249013E+02    0.56367E-06   -0.26250E-06  7234   0.336E-02
   1 F= -.81076025E+02 E0= -.81076025E+02  d E =-.106030E-35

InF2, as DFT relaxed it:
C2/c; a 13.244, b 5.216, c 5.765, α 90.0, β 106.9, γ 90.0
In 4e 0.000 0.264 0.250
In 4c 0.250 0.250 0.000
F 8f 0.103 0.093 0.956
F 8f 0.203 0.575 0.157
In has 4 or 6 F at 2.05–2.63 Å.

The relaxation of InF2 on the coarser k-mesh, printed by the script:
step   energy/eV  volume/Å³  force/(eV/Å)  pressure/GPa  cycles
   1  -141.58651    196.375        0.0261        -0.748      10
   2  -141.60166     192.47        0.0229        -0.266      23
   3  -141.60602      190.5         0.007          0.01      11

VASP's OSZICAR for InF2, on the final 5×4×4 k-mesh:
       N       E                     dE             d eps       ncg     rms          rms(c)
DAV:   1    -0.141735959788E+03   -0.14174E+03   -0.53833E+00 11064   0.474E+01    0.342E+00
DAV:   2    -0.141593464094E+03    0.14250E+00   -0.76409E-01 11912   0.253E+01    0.365E+00
DAV:   3    -0.141602709874E+03   -0.92458E-02   -0.98421E-02 11928   0.438E+00    0.318E+00
DAV:   4    -0.141610869904E+03   -0.81600E-02   -0.31975E-02 11168   0.329E+00    0.771E-01
DAV:   5    -0.141606228143E+03    0.46418E-02   -0.10662E-02 11920   0.232E+00    0.408E-01
DAV:   6    -0.141606140558E+03    0.87585E-04   -0.33077E-03 11400   0.854E-01    0.113E-01
DAV:   7    -0.141606186462E+03   -0.45903E-04   -0.46265E-04 11016   0.397E-01    0.515E-02
DAV:   8    -0.141606183950E+03    0.25115E-05   -0.60221E-05  9648   0.149E-01    0.326E-02
DAV:   9    -0.141606181056E+03    0.28945E-05   -0.62021E-06  5616   0.654E-02
   1 F= -.14160618E+03 E0= -.14160618E+03  d E =-.278945E-26
